# Carrier masses: Rb3Sb5Br28, polymorph S2

The nominal charges in Rb3Sb5Br28 are Rb +1, Sb +5 and Br -1.

Band edges (VASP, r²SCAN without spin–orbit coupling; interpolated by BoltzTraP2)
| State | Share that it stands for at 300 K | k-points | Valence top (eV) | Conduction bottom (eV) | Gap (eV) | Fit's miss at held-out points (meV) |
| --- | --- | --- | --- | --- | --- | --- |
| S2 | 1.00 | 85 | −0.309 | 0.579 | 0.888 | 0.6 |

Effective masses at 300 K and a net doping of 10¹⁷ per cm³, in mₑ (BoltzTraP2; the conductivity mass is the harmonic mean of three perpendicular axes; k and [u v w], a lattice direction within 8°, refer to the cell that was run, which may be oblique and unlike the conventional one, and directions in round brackets are Cartesian in its frame; ± is the largest change with a tenth of the k-points left out)
| State | Carriers | Edge's character in the run that relaxed the cell | Edge at k | Valleys there, with spin | Band's width (eV) | Conductivity mass | Lightest | Heaviest | Density-of-states mass |
| --- | --- | --- | --- | --- | --- | --- | --- | --- | --- |
| S2 | holes | Br p 98% | (0.5, 0.5, 0.5) | 2 | 0.11 | 7.82 ± 0.04 | 3.7 along (0.97, 0.25, 0.01) | over 30 along (−0.01, 0.00, 1.00) | 5.2 |
| S2 | electrons | Br p 68%, Sb s 26% | (0, 0, 0) | 2 | 0.27 | 1.43 ± 0.02 | 0.80 along [0 1 0] | 18 along (0.02, −0.06, 1.00) | 1.8 |

The undoped crystal, with the gap for atoms at rest widened by 1.39 eV, as the dielectric-dependent hybrid of r²SCAN widens it
| State | T (K) | Gap (eV) | N_c (per cm³) | N_v (per cm³) | Carriers of each kind (per cm³) |
| --- | --- | --- | --- | --- | --- |
| S2 | 300 | 2.28 | 5.9×10¹⁹ | 3.0×10²⁰ | 9.2 |
| S2 | 600 | 2.28 | 1.6×10²⁰ | 7.7×10²⁰ | 9.3×10¹⁰ |
| S2 | 900 | 2.28 | 2.9×10²⁰ | 1.3×10²¹ | 2.5×10¹⁴ |

The doped crystal at 300 K with one time between collisions (none for a conductivity mass over 3, and no Hall factor across an axis with such a mass)
| State | Carriers | Hall factor at 10¹⁷, for a field along the lightest, middle and heaviest axes |
| --- | --- | --- |
| S2 | electrons | none, none, 1.01 |

No mobility from the Boltzmann equation
For holes: The holes' conductivity mass is over 3 electron masses, so they would go only about an atomic spacing between collisions, and band transport doesn't describe them.
For electrons: It would need the static permittivity and the elastic constants of this cell from DFT.

Wall time and hardware
VASP, r²SCAN, the density and the bands at 85 k-points, with their fit; 36 atoms; 10185 s on 16 CPUs (AMD EPYC)
BoltzTraP2, four fits of the bands with their transport sums; 36 atoms; 11 s on 4 CPUs (AMD EPYC)
BoltzTraP2, one fit with the sums for the Hall factor; 36 atoms; 10 s on 16 CPUs (Intel Xeon @ 2.80GHz)
